# Phonons of S46 in DFT: FrMnCl3

Calculated with VASP (r²SCAN+rVV10) and phonopy.

## The displacements

| Run | Atom | Displacement (Å) | Energy above the undisplaced cell (meV) | Restoring force over displacement (eV/Å²) | Electronic steps |
| --- | --- | --- | --- | --- | --- |
| 1 | Cl 1 | 0.0200 0.0000 0.0000 | −0.18 | 4.585 | 25 |
| 2 | Cl 1 | 0.0076 0.0185 0.0000 | −0.39 | 3.739 | 22 |
| 3 | Cl 1 | 0.0076 0.0004 0.0185 | −1.57 | 4.336 | 25 |
| 4 | Cl 2 | 0.0200 0.0000 0.0000 | 0.30 | 4.322 | 22 |
| 5 | Cl 2 | 0.0076 0.0185 0.0000 | 0.92 | 2.604 | 25 |
| 6 | Cl 2 | 0.0076 0.0004 0.0185 | 0.26 | 2.487 | 25 |
| 7 | Cl 3 | 0.0200 0.0000 0.0000 | −0.06 | 4.344 | 22 |
| 8 | Cl 3 | 0.0076 0.0185 0.0000 | −0.14 | 2.509 | 25 |
| 9 | Cl 3 | 0.0076 0.0004 0.0185 | 1.54 | 2.429 | 22 |
| 10 | Cl 4 | 0.0200 0.0000 0.0000 | 2.32 | 4.201 | 22 |
| 11 | Cl 4 | 0.0076 0.0185 0.0000 | 0.95 | 2.526 | 22 |
| 12 | Cl 4 | 0.0076 0.0004 0.0185 | 0.66 | 2.468 | 22 |
| 13 | Cl 5 | 0.0200 0.0000 0.0000 | 1.64 | 4.444 | 25 |
| 14 | Cl 5 | 0.0076 0.0185 0.0000 | 1.27 | 4.611 | 25 |
| 15 | Cl 5 | 0.0076 0.0004 0.0185 | −0.66 | 3.665 | 25 |
| 16 | Cl 6 | 0.0200 0.0000 0.0000 | 0.67 | 4.500 | 22 |
| 17 | Cl 6 | 0.0076 0.0185 0.0000 | 0.24 | 3.782 | 26 |
| 18 | Cl 6 | 0.0076 0.0004 0.0185 | −0.35 | 4.095 | 22 |
| 19 | Cl 7 | 0.0200 0.0000 0.0000 | 1.72 | 2.074 | 22 |
| 20 | Cl 7 | 0.0076 0.0185 0.0000 | 1.10 | 4.028 | 22 |
| 21 | Cl 7 | 0.0076 0.0004 0.0185 | 1.23 | 3.958 | 25 |
| 22 | Cl 8 | 0.0200 0.0000 0.0000 | 0.20 | 2.061 | 26 |
| 23 | Cl 8 | 0.0076 0.0185 0.0000 | 1.22 | 3.759 | 22 |
| 24 | Cl 8 | 0.0076 0.0004 0.0185 | 0.97 | 3.744 | 22 |
| 25 | Cl 9 | 0.0200 0.0000 0.0000 | −1.79 | 2.088 | 22 |
| 26 | Cl 9 | 0.0076 0.0185 0.0000 | 0.19 | 3.969 | 25 |
| 27 | Cl 9 | 0.0076 0.0004 0.0185 | −0.36 | 4.018 | 25 |
| 28 | Cl 10 | 0.0200 0.0000 0.0000 | −0.19 | 2.048 | 25 |
| 29 | Cl 10 | 0.0076 0.0185 0.0000 | 0.16 | 3.942 | 22 |
| 30 | Cl 10 | 0.0076 0.0004 0.0185 | 1.66 | 3.499 | 22 |
| 31 | Cl 11 | 0.0200 0.0000 0.0000 | 1.02 | 4.606 | 25 |
| 32 | Cl 11 | 0.0076 0.0185 0.0000 | 2.99 | 4.358 | 22 |
| 33 | Cl 11 | 0.0076 0.0004 0.0185 | 0.66 | 3.801 | 25 |
| 34 | Cl 12 | 0.0200 0.0000 0.0000 | 2.59 | 4.263 | 22 |
| 35 | Cl 12 | 0.0076 0.0185 0.0000 | 1.21 | 2.525 | 22 |
| 36 | Cl 12 | 0.0076 0.0004 0.0185 | 3.26 | 2.573 | 22 |
| 37 | Mn 13 | 0.0200 0.0000 0.0000 | 0.48 | 4.672 | 25 |
| 38 | Mn 13 | 0.0076 0.0185 0.0000 | 0.38 | 6.509 | 25 |
| 39 | Mn 13 | 0.0076 0.0004 0.0185 | 1.05 | 5.958 | 25 |
| 40 | Mn 14 | 0.0200 0.0000 0.0000 | 2.75 | 4.534 | 22 |
| 41 | Mn 14 | 0.0076 0.0185 0.0000 | 1.06 | 6.044 | 22 |
| 42 | Mn 14 | 0.0076 0.0004 0.0185 | 3.21 | 6.513 | 25 |
| 43 | Mn 15 | 0.0200 0.0000 0.0000 | 2.25 | 4.490 | 25 |
| 44 | Mn 15 | 0.0076 0.0185 0.0000 | 2.20 | 6.129 | 26 |
| 45 | Mn 15 | 0.0076 0.0004 0.0185 | 2.66 | 5.892 | 26 |
| 46 | Mn 16 | 0.0200 0.0000 0.0000 | −0.88 | 4.679 | 25 |
| 47 | Mn 16 | 0.0076 0.0185 0.0000 | 1.08 | 6.746 | 25 |
| 48 | Mn 16 | 0.0076 0.0004 0.0185 | −0.59 | 5.813 | 22 |
| 49 | Fr 17 | 0.0200 0.0000 0.0000 | −0.98 | 1.806 | 22 |
| 50 | Fr 17 | 0.0076 0.0185 0.0000 | −0.20 | 1.444 | 22 |
| 51 | Fr 17 | 0.0076 0.0004 0.0185 | −0.25 | 1.498 | 25 |
| 52 | Fr 18 | 0.0200 0.0000 0.0000 | −0.02 | 1.820 | 22 |
| 53 | Fr 18 | 0.0076 0.0185 0.0000 | −0.48 | 1.530 | 22 |
| 54 | Fr 18 | 0.0076 0.0004 0.0185 | −0.42 | 1.536 | 22 |
| 55 | Fr 19 | 0.0200 0.0000 0.0000 | 1.75 | 1.852 | 25 |
| 56 | Fr 19 | 0.0076 0.0185 0.0000 | 1.04 | 1.457 | 22 |
| 57 | Fr 19 | 0.0076 0.0004 0.0185 | 1.23 | 1.480 | 25 |
| 58 | Fr 20 | 0.0200 0.0000 0.0000 | 0.11 | 1.810 | 25 |
| 59 | Fr 20 | 0.0076 0.0185 0.0000 | −0.20 | 1.415 | 25 |
| 60 | Fr 20 | 0.0076 0.0004 0.0185 | −0.07 | 1.412 | 22 |
| 61 | Cl 1 | −0.0200 0.0000 0.0000 | 2.05 | 4.728 | 22 |
| 62 | Cl 1 | −0.0076 −0.0185 0.0000 | 1.92 | 3.895 | 22 |
| 63 | Cl 1 | −0.0076 −0.0004 −0.0185 | 3.36 | 4.587 | 25 |
| 64 | Cl 2 | −0.0200 0.0000 0.0000 | 1.41 | 4.181 | 25 |
| 65 | Cl 2 | −0.0076 −0.0185 0.0000 | 0.12 | 2.613 | 26 |
| 66 | Cl 2 | −0.0076 −0.0004 −0.0185 | 0.73 | 2.466 | 25 |
| 67 | Cl 3 | −0.0200 0.0000 0.0000 | 1.78 | 4.201 | 22 |
| 68 | Cl 3 | −0.0076 −0.0185 0.0000 | 1.14 | 2.478 | 22 |
| 69 | Cl 3 | −0.0076 −0.0004 −0.0185 | −0.55 | 2.460 | 22 |
| 70 | Cl 4 | −0.0200 0.0000 0.0000 | −0.60 | 4.322 | 22 |
| 71 | Cl 4 | −0.0076 −0.0185 0.0000 | 0.06 | 2.502 | 26 |
| 72 | Cl 4 | −0.0076 −0.0004 −0.0185 | 0.33 | 2.487 | 25 |
| 73 | Cl 5 | −0.0200 0.0000 0.0000 | 0.11 | 4.304 | 22 |
| 74 | Cl 5 | −0.0076 −0.0185 0.0000 | 0.53 | 4.391 | 26 |
| 75 | Cl 5 | −0.0076 −0.0004 −0.0185 | 2.08 | 3.476 | 25 |
| 76 | Cl 6 | −0.0200 0.0000 0.0000 | 1.17 | 4.657 | 25 |
| 77 | Cl 6 | −0.0076 −0.0185 0.0000 | 1.31 | 3.994 | 25 |
| 78 | Cl 6 | −0.0076 −0.0004 −0.0185 | 2.03 | 4.245 | 22 |
| 79 | Cl 7 | −0.0200 0.0000 0.0000 | −0.89 | 2.054 | 25 |
| 80 | Cl 7 | −0.0076 −0.0185 0.0000 | 0.48 | 3.854 | 25 |
| 81 | Cl 7 | −0.0076 −0.0004 −0.0185 | 0.32 | 3.784 | 25 |
| 82 | Cl 8 | −0.0200 0.0000 0.0000 | 0.62 | 2.057 | 26 |
| 83 | Cl 8 | −0.0076 −0.0185 0.0000 | 0.33 | 3.953 | 22 |
| 84 | Cl 8 | −0.0076 −0.0004 −0.0185 | 0.57 | 3.924 | 22 |
| 85 | Cl 9 | −0.0200 0.0000 0.0000 | 2.64 | 2.106 | 25 |
| 86 | Cl 9 | −0.0076 −0.0185 0.0000 | 1.36 | 3.745 | 26 |
| 87 | Cl 9 | −0.0076 −0.0004 −0.0185 | 1.93 | 3.855 | 22 |
| 88 | Cl 10 | −0.0200 0.0000 0.0000 | 1.02 | 2.055 | 22 |
| 89 | Cl 10 | −0.0076 −0.0185 0.0000 | 1.46 | 4.147 | 25 |
| 90 | Cl 10 | −0.0076 −0.0004 −0.0185 | −0.22 | 3.654 | 22 |
| 91 | Cl 11 | −0.0200 0.0000 0.0000 | 0.79 | 4.440 | 22 |
| 92 | Cl 11 | −0.0076 −0.0185 0.0000 | −1.27 | 4.179 | 22 |
| 93 | Cl 11 | −0.0076 −0.0004 −0.0185 | 0.82 | 3.615 | 25 |
| 94 | Cl 12 | −0.0200 0.0000 0.0000 | −0.84 | 4.405 | 22 |
| 95 | Cl 12 | −0.0076 −0.0185 0.0000 | −0.19 | 2.524 | 22 |
| 96 | Cl 12 | −0.0076 −0.0004 −0.0185 | −2.23 | 2.561 | 25 |
| 97 | Mn 13 | −0.0200 0.0000 0.0000 | 1.42 | 4.497 | 21 |
| 98 | Mn 13 | −0.0076 −0.0185 0.0000 | 2.21 | 6.348 | 26 |
| 99 | Mn 13 | −0.0076 −0.0004 −0.0185 | 1.28 | 5.596 | 22 |
| 100 | Mn 14 | −0.0200 0.0000 0.0000 | −1.03 | 4.078 | 22 |
| 101 | Mn 14 | −0.0076 −0.0185 0.0000 | 1.26 | 5.521 | 26 |
| 102 | Mn 14 | −0.0076 −0.0004 −0.0185 | −0.59 | 6.305 | 25 |
| 103 | Mn 15 | −0.0200 0.0000 0.0000 | −0.47 | 4.350 | 25 |
| 104 | Mn 15 | −0.0076 −0.0185 0.0000 | 0.28 | 6.095 | 25 |
| 105 | Mn 15 | −0.0076 −0.0004 −0.0185 | −0.29 | 5.913 | 25 |
| 106 | Mn 16 | −0.0200 0.0000 0.0000 | 2.58 | 4.133 | 22 |
| 107 | Mn 16 | −0.0076 −0.0185 0.0000 | 1.48 | 6.090 | 22 |
| 108 | Mn 16 | −0.0076 −0.0004 −0.0185 | 2.73 | 5.074 | 22 |
| 109 | Fr 17 | −0.0200 0.0000 0.0000 | 1.71 | 1.818 | 26 |
| 110 | Fr 17 | −0.0076 −0.0185 0.0000 | 0.79 | 1.448 | 22 |
| 111 | Fr 17 | −0.0076 −0.0004 −0.0185 | 0.86 | 1.503 | 22 |
| 112 | Fr 18 | −0.0200 0.0000 0.0000 | 0.76 | 1.816 | 22 |
| 113 | Fr 18 | −0.0076 −0.0185 0.0000 | 1.11 | 1.535 | 22 |
| 114 | Fr 18 | −0.0076 −0.0004 −0.0185 | 1.05 | 1.541 | 22 |
| 115 | Fr 19 | −0.0200 0.0000 0.0000 | −1.00 | 1.834 | 22 |
| 116 | Fr 19 | −0.0076 −0.0185 0.0000 | −0.45 | 1.459 | 26 |
| 117 | Fr 19 | −0.0076 −0.0004 −0.0185 | −0.64 | 1.481 | 26 |
| 118 | Fr 20 | −0.0200 0.0000 0.0000 | 0.61 | 1.810 | 25 |
| 119 | Fr 20 | −0.0076 −0.0185 0.0000 | 0.76 | 1.417 | 25 |
| 120 | Fr 20 | −0.0076 −0.0004 −0.0185 | 0.65 | 1.418 | 25 |

## The run that the report quotes

```
DAV:  19    -0.420383575531E+03   -0.41743E-04   -0.92042E-06  5976   0.190E-02    0.925E-03
DAV:  20    -0.420383588157E+03   -0.12626E-04   -0.14997E-06  3936   0.129E-02    0.492E-03
DAV:  21    -0.420383595001E+03   -0.68448E-05   -0.20258E-06  3920   0.128E-02    0.194E-03
DAV:  22    -0.420383595898E+03   -0.89685E-06   -0.44110E-07  3288   0.136E-02    0.118E-03
DAV:  23    -0.420383598514E+03   -0.26157E-05   -0.46220E-07  3168   0.907E-03    0.472E-04
DAV:  24    -0.420383600676E+03   -0.21619E-05   -0.31166E-07  3048   0.115E-02    0.417E-04
DAV:  25    -0.420383601068E+03   -0.39192E-06   -0.23467E-07  2856   0.695E-03
   1 F= -.42038360E+03 E0= -.42038360E+03  d E =-.320153E-13  mag=    20.0000
```

```
  FREE ENERGIE OF THE ION-ELECTRON SYSTEM (eV)
  ---------------------------------------------------
  free  energy   TOTEN  =      -420.38360107 eV

  energy  without entropy=     -420.38360107  energy(sigma->0) =     -420.38360107
 POSITION                                       TOTAL-FORCE (eV/Angst)
 -----------------------------------------------------------------------------------
      9.19910      4.36352      6.43420         0.089583      0.067026      0.111345
      5.73227      8.73889      2.02614         0.022905     -0.032548      0.006978
      5.72960      4.38048      6.47589         0.030128      0.034128     -0.075093
      9.22712      5.12603      2.82991        -0.068690      0.003389      0.022124
      5.77335      0.77679      7.22432        -0.008280      0.027159      0.088239
      9.20854      8.69157      2.02270         0.017405      0.024500      0.062125
      7.49580      2.23894      4.34806        -0.063378      0.016900      0.002559
      7.47874      7.26971      4.94957         0.010705     -0.030678     -0.010554
     11.05398      6.77814      8.78326         0.110839     -0.022942      0.013679
      3.80438      2.73741      0.53073         0.031640      0.036731     -0.056841
      5.74589      5.15090      2.85875        -0.010383     -0.115171      0.009589
      9.24574      0.81188      7.33384        -0.087393      0.007098     -0.114919
      7.46313      6.91332      2.43444         0.022861      0.044218     -0.005635
      7.50432      4.75053      4.65602        -0.100352      0.056455     -0.094586
      3.85349      0.23983      0.23714        -0.076002     -0.015199     -0.080455
      7.45047      2.60168      6.85737         0.043841     -0.151134      0.091191
      3.79750      2.15475      4.27704         0.070000     -0.006137      0.002629
      7.47447      2.80815      0.57939         0.021677      0.029791      0.031542
      7.48140      6.69141      8.72184        -0.068850     -0.003049     -0.019957
     11.13349      7.33494      5.02283         0.011744      0.029463      0.016042
 -----------------------------------------------------------------------------------
    total drift:                                0.005118     -0.000439      0.003805
```

Further known sources of error: the phonons' missing dipole–dipole term.
